# A search for the first reaction for S4: Sr2HSN

Its self-consistent runs, the preliminary ones and those for corrections included. Energies and band edges depend on the cutoff and k-points, and different programs and functionals share no zero
| Program | Functional | Cutoff (eV) | Cell | Å³/atom | k-points | Energy (eV) | Pressure (GPa) | Largest force (eV/Å) |
| --- | --- | --- | --- | --- | --- | --- | --- | --- |
| VASP | r2scan+rvv10 (spin) | 500 | Sr1S1 | 27.654 | 10 | −32.35465 |  | 0.0000 |
| VASP | r2scan+rvv10 | 600 | Sr1S1 | 27.255 | 8 | −32.35205 | −0.009 | 0.0000 |
| VASP | r2scan+rvv10 | 600 | Sr1S1 | 27.255 | 20 | −32.35775 | −0.011 | 0.0000 |
| VASP | r2scan+rvv10 (spin) | 500 | Sr4H4N4 | 13.893 | 12 | −138.14850 |  | 0.1686 |
| VASP | r2scan+rvv10 | 600 | Sr4H4N4 | 13.649 | 10 | −138.18239 | −0.018 | 0.0148 |
| VASP | r2scan+rvv10 | 600 | Sr4H4N4 | 13.649 | 30 | −138.19137 | −0.021 | 0.0123 |
| VASP | r2scan+rvv10 | 600 | C1O2 | 650.000 | 1 | −25.19194 | −0.000 | 0.0065 |
| VASP | r2scan+rvv10 | 600 | C1O2 | 650.000 | 1 | −25.19194 | −0.000 | 0.0066 |
| VASP | r2scan+rvv10 (spin) | 500 | C4O8 | 17.268 | 4 | −101.83379 |  | 0.3835 |
| VASP | r2scan+rvv10 | 600 | C4O8 | 13.412 | 4 | −102.13508 | −0.073 | 0.0234 |
| VASP | r2scan+rvv10 | 600 | C4O8 | 13.446 | 4 | −102.13466 | −0.009 | 0.0005 |
| VASP | r2scan+rvv10 | 600 | C4O8 | 13.446 | 15 | −102.13500 | −0.185 | 0.0004 |
| VASP | r2scan+rvv10 (spin) | 500 | C4O8 | 14.733 | 6 | −102.00402 |  | 0.3249 |
| VASP | r2scan+rvv10 | 600 | C4O8 | 13.441 | 4 | −102.13432 | −0.038 | 0.0099 |
| VASP | r2scan+rvv10 | 600 | C4O8 | 13.441 | 15 | −102.13514 | −0.208 | 0.0097 |
| VASP | r2scan+rvv10 (spin) | 500 | C2O4 | 14.759 | 18 | −50.96311 |  | 0.3321 |
| VASP | r2scan+rvv10 | 600 | C2O4 | 13.429 | 15 | −51.01568 | −0.078 | 0.0307 |
| VASP | r2scan+rvv10 | 600 | C2O4 | 13.429 | 60 | −51.01582 | −0.232 | 0.0301 |
| VASP | r2scan+rvv10 (spin) | 500 | Sr1O1 | 17.213 | 10 | −31.40362 |  | 0.0000 |
| VASP | r2scan+rvv10 | 600 | Sr1O1 | 16.991 | 10 | −31.40399 | 0.029 | 0.0000 |
| VASP | r2scan+rvv10 | 600 | Sr1O1 | 16.991 | 29 | −31.40436 | 0.030 | 0.0000 |
| VASP | r2scan+rvv10 (spin) | 500 | Sr4C4N8 | 16.802 | 10 | −205.69701 |  | 0.1687 |
| VASP | r2scan+rvv10 | 600 | Sr4C4N8 | 16.431 | 6 | −205.77601 | −0.043 | 0.0129 |
| VASP | r2scan+rvv10 | 600 | Sr4C4N8 | 16.431 | 24 | −205.77603 | −0.086 | 0.0130 |
| VASP | r2scan+rvv10 (spin) | 500 | Sr2H8N4 | 11.722 | 8 | −111.57019 |  | 0.1142 |
| VASP | r2scan+rvv10 | 600 | Sr2H8N4 | 11.521 | 5 | −111.62005 | 0.017 | 0.0044 |
| VASP | r2scan+rvv10 | 600 | Sr2H8N4 | 11.521 | 20 | −111.62368 | −0.123 | 0.0063 |
